# Phonons of Cs4SrRh2Cl12 in DFT: Cs2SrRhCl7

Calculated with VASP (r²SCAN+rVV10) and phonopy.

## The displacements

| Run | Atom | Displacement (Å) | Energy above the undisplaced cell (meV) | Restoring force over displacement (eV/Å²) | Electronic steps |
| --- | --- | --- | --- | --- | --- |
| 1 | Cl 1 | −0.0191 0.0058 −0.0000 | 0.69 | 3.369 | 11 |
| 2 | Cl 1 | 0.0012 0.0000 −0.0200 | 1.78 | 8.836 | 11 |
| 3 | Cl 2 | 0.0000 −0.0200 0.0000 | 1.25 | 6.117 | 10 |
| 4 | Cl 2 | −0.0191 0.0058 −0.0000 | 1.44 | 6.865 | 11 |
| 5 | Cl 2 | 0.0012 0.0000 −0.0200 | 0.67 | 3.490 | 10 |
| 6 | Cl 3 | −0.0191 0.0058 −0.0000 | 0.74 | 3.757 | 11 |
| 7 | Cl 3 | 0.0012 0.0000 −0.0200 | 1.33 | 6.490 | 11 |
| 8 | Cl 4 | −0.0191 0.0058 −0.0000 | 1.96 | 9.746 | 11 |
| 9 | Cl 4 | 0.0012 0.0000 −0.0200 | 1.41 | 6.114 | 11 |
| 10 | Cl 5 | 0.0000 −0.0200 0.0000 | 1.18 | 5.488 | 10 |
| 11 | Cl 5 | −0.0191 0.0058 −0.0000 | 0.76 | 3.660 | 11 |
| 12 | Cl 5 | 0.0012 0.0000 −0.0200 | 0.89 | 4.314 | 11 |
| 13 | Cl 8 | 0.0000 −0.0200 0.0000 | 1.18 | 5.953 | 10 |
| 14 | Cl 8 | −0.0191 0.0058 −0.0000 | 1.37 | 6.820 | 11 |
| 15 | Cl 8 | 0.0012 0.0000 −0.0200 | 0.74 | 3.748 | 11 |
| 16 | Cl 15 | −0.0191 0.0058 −0.0000 | 0.91 | 4.629 | 11 |
| 17 | Cl 15 | 0.0012 0.0000 −0.0200 | 1.47 | 7.309 | 11 |
| 18 | Cl 16 | 0.0000 −0.0200 0.0000 | 1.23 | 6.200 | 11 |
| 19 | Cl 16 | −0.0191 0.0058 −0.0000 | 1.41 | 7.614 | 11 |
| 20 | Cl 16 | 0.0012 0.0000 −0.0200 | 0.79 | 4.142 | 10 |
| 21 | Sr 25 | −0.0191 0.0058 −0.0000 | 0.92 | 4.528 | 11 |
| 22 | Sr 25 | 0.0012 0.0000 −0.0200 | 0.90 | 4.531 | 11 |
| 23 | Rh 27 | −0.0191 0.0058 −0.0000 | 4.29 | 21.475 | 11 |
| 24 | Rh 27 | 0.0012 0.0000 −0.0200 | 3.77 | 18.832 | 10 |
| 25 | Rh 28 | −0.0191 0.0058 −0.0000 | 3.85 | 19.957 | 10 |
| 26 | Rh 28 | 0.0012 0.0000 −0.0200 | 4.10 | 20.111 | 11 |
| 27 | Rh 29 | −0.0191 0.0058 −0.0000 | 4.15 | 20.752 | 11 |
| 28 | Rh 29 | 0.0012 0.0000 −0.0200 | 4.17 | 20.839 | 11 |
| 29 | Cs 31 | −0.0191 0.0058 −0.0000 | 0.41 | 1.992 | 11 |
| 30 | Cs 31 | 0.0012 0.0000 −0.0200 | 0.32 | 1.390 | 11 |
| 31 | Cs 32 | −0.0191 0.0058 −0.0000 | 0.19 | 1.181 | 11 |
| 32 | Cs 32 | 0.0012 0.0000 −0.0200 | 0.54 | 2.754 | 11 |
| 33 | Cs 34 | −0.0191 0.0058 −0.0000 | 0.39 | 2.320 | 11 |
| 34 | Cs 34 | 0.0012 0.0000 −0.0200 | 0.58 | 2.709 | 11 |
| 35 | Cs 35 | −0.0191 0.0058 −0.0000 | 0.35 | 1.692 | 11 |
| 36 | Cs 35 | 0.0012 0.0000 −0.0200 | 0.34 | 1.977 | 10 |
| 37 | Cl 1 | 0.0191 −0.0058 0.0000 | 0.64 | 3.305 | 10 |
| 38 | Cl 1 | −0.0012 0.0000 0.0200 | 1.65 | 8.275 | 11 |
| 39 | Cl 2 | 0.0000 0.0200 0.0000 | 1.14 | 5.841 | 11 |
| 40 | Cl 2 | 0.0191 −0.0058 0.0000 | 1.36 | 7.184 | 11 |
| 41 | Cl 2 | −0.0012 0.0000 0.0200 | 0.71 | 3.437 | 11 |
| 42 | Cl 3 | 0.0191 −0.0058 0.0000 | 0.78 | 3.851 | 11 |
| 43 | Cl 3 | −0.0012 0.0000 0.0200 | 1.34 | 6.854 | 10 |
| 44 | Cl 4 | 0.0191 −0.0058 0.0000 | 1.84 | 9.226 | 11 |
| 45 | Cl 4 | −0.0012 0.0000 0.0200 | 1.04 | 6.144 | 11 |
| 46 | Cl 5 | 0.0000 0.0200 0.0000 | 0.95 | 5.205 | 10 |
| 47 | Cl 5 | 0.0191 −0.0058 0.0000 | 0.73 | 3.788 | 11 |
| 48 | Cl 5 | −0.0012 0.0000 0.0200 | 0.86 | 4.470 | 11 |
| 49 | Cl 8 | 0.0000 0.0200 0.0000 | 1.27 | 6.299 | 11 |
| 50 | Cl 8 | 0.0191 −0.0058 0.0000 | 1.29 | 6.472 | 11 |
| 51 | Cl 8 | −0.0012 0.0000 0.0200 | 0.76 | 3.794 | 11 |
| 52 | Cl 15 | 0.0191 −0.0058 0.0000 | 0.95 | 4.726 | 11 |
| 53 | Cl 15 | −0.0012 0.0000 0.0200 | 1.54 | 7.795 | 10 |
| 54 | Cl 16 | 0.0000 0.0200 0.0000 | 1.30 | 6.491 | 10 |
| 55 | Cl 16 | 0.0191 −0.0058 0.0000 | 1.54 | 7.123 | 11 |
| 56 | Cl 16 | −0.0012 0.0000 0.0200 | 0.85 | 4.088 | 11 |
| 57 | Sr 25 | 0.0191 −0.0058 0.0000 | 0.86 | 4.386 | 11 |
| 58 | Sr 25 | −0.0012 0.0000 0.0200 | 0.89 | 4.463 | 11 |
| 59 | Rh 28 | 0.0191 −0.0058 0.0000 | 4.16 | 20.051 | 11 |
| 60 | Rh 28 | −0.0012 0.0000 0.0200 | 3.91 | 19.917 | 11 |
| 61 | Cs 31 | 0.0191 −0.0058 0.0000 | 0.38 | 1.975 | 11 |
| 62 | Cs 31 | −0.0012 0.0000 0.0200 | 0.23 | 1.371 | 10 |
| 63 | Cs 32 | 0.0191 −0.0058 0.0000 | 0.28 | 1.181 | 11 |
| 64 | Cs 32 | −0.0012 0.0000 0.0200 | 0.57 | 2.806 | 11 |
| 65 | Cs 34 | 0.0191 −0.0058 0.0000 | 0.53 | 2.316 | 11 |
| 66 | Cs 34 | −0.0012 0.0000 0.0200 | 0.51 | 2.702 | 11 |
| 67 | Cs 35 | 0.0191 −0.0058 0.0000 | 0.32 | 1.674 | 11 |
| 68 | Cs 35 | −0.0012 0.0000 0.0200 | 0.44 | 1.986 | 11 |
| 69 | Rh 27 | 0.0191 −0.0058 0.0000 | 4.29 | 21.473 | 11 |
| 70 | Rh 27 | −0.0012 0.0000 0.0200 | 3.77 | 18.832 | 10 |
| 71 | Rh 29 | 0.0191 −0.0058 0.0000 | 4.15 | 20.750 | 11 |
| 72 | Rh 29 | −0.0012 0.0000 0.0200 | 4.17 | 20.838 | 11 |

## The run that the report quotes

```
DAV:   5    -0.550339884316E+03   -0.13980E-02   -0.14188E-02  4504   0.331E-01    0.452E-01
DAV:   6    -0.550339881652E+03    0.26640E-05   -0.12367E-03  5296   0.141E-01    0.256E-01
DAV:   7    -0.550339893258E+03   -0.11606E-04   -0.14087E-04  4840   0.532E-02    0.105E-01
DAV:   8    -0.550339909805E+03   -0.16547E-04   -0.83605E-05  4592   0.354E-02    0.390E-02
DAV:   9    -0.550339908536E+03    0.12689E-05   -0.15600E-05  4600   0.173E-02    0.268E-02
DAV:  10    -0.550339907304E+03    0.12322E-05   -0.66472E-06  3664   0.105E-02    0.939E-03
DAV:  11    -0.550339907441E+03   -0.13761E-06   -0.44885E-06  3424   0.629E-03
   1 F= -.55033991E+03 E0= -.55033991E+03  d E =-.235228E-18
```

```
  FREE ENERGIE OF THE ION-ELECTRON SYSTEM (eV)
  ---------------------------------------------------
  free  energy   TOTEN  =      -550.33990744 eV

  energy  without entropy=     -550.33990744  energy(sigma->0) =     -550.33990744
 POSITION                                       TOTAL-FORCE (eV/Angst)
 -----------------------------------------------------------------------------------
    -10.15435     -3.55902    -10.85851        -0.000602      0.000674      0.003447
     -6.66726      1.65322     -9.06937         0.006972      0.002415     -0.002662
     -7.04525     -3.55902     -5.12231        -0.000539      0.000206      0.001786
     -9.27450     -0.00000     -7.58219        -0.126890      0.011951      0.053538
     -0.37791     -1.91373     -8.05975        -0.038093      0.037852     -0.021836
     -6.66726     -1.65321     -9.06937         0.005471     -0.002943     -0.001931
     -0.37791     -5.20431     -8.05975        -0.029080     -0.001326     -0.003767
     -3.80002     -1.67726    -10.77769         0.003070     -0.002053     -0.000882
     -3.90908      0.00000     -7.94720         0.002094     -0.000619      0.000116
     -1.67982     -3.55902     -5.48733        -0.142764      0.009476      0.042406
    -10.57642     -1.64529     -5.00976        -0.041793      0.025065     -0.020187
     -3.80002     -5.44078    -10.77769         0.002649      0.002177     -0.000973
    -10.57642      1.64529     -5.00976        -0.034281      0.008326     -0.004451
     -7.15431     -1.88176     -2.29182         0.000279      0.000827      0.000921
     -6.45150     -0.00000    -11.92560        -0.001173     -0.000046     -0.000715
    -10.20209      1.90834     -0.67687        -0.006303     -0.001289     -0.001781
    -10.20209     -1.90834     -0.67687        -0.006197      0.000567     -0.001531
     -7.15431      1.88176     -2.29182         0.000363     -0.001913      0.000851
     -0.79998      0.00000     -2.21100        -0.002529     -0.001120      0.000265
     -4.28707     -5.21224     -4.00014         0.000591     -0.000495     -0.000354
     -4.50283     -3.55902     -1.14391         0.002096      0.000050      0.000959
     -0.75224     -5.46736    -12.39264         0.005504      0.001263      0.002424
     -0.75224     -1.65068    -12.39264         0.005387     -0.001046      0.002657
     -4.28707     -1.90581     -4.00014        -0.000656      0.001670      0.000504
     -1.53059      0.00000    -10.05246        -0.005525      0.003315     -0.004617
     -9.42374     -3.55902     -3.01705        -0.008498      0.003477     -0.003713
      0.37701     -3.55322     -6.52761         0.418917     -0.098786     -0.046703
     -5.24230     -0.00000     -9.92824        -0.010673      0.000644      0.004094
      0.00000      0.00000      0.00000        -0.000172      0.000116     -0.000572
     -5.71203     -3.55902     -3.14127         0.005272      0.000396     -0.003205
     -4.17387     -3.55902     -7.68422        -0.004519     -0.000382     -0.001432
     -9.78245      0.00000    -10.84735        -0.000931     -0.000440      0.002170
     -6.78046      0.00000     -5.38529        -0.005911     -0.000267     -0.005167
     -9.17227     -3.55902     -7.67169        -0.002106      0.001274      0.003527
     -4.42087     -0.00000     -0.98325         0.001068      0.000022     -0.001369
     -1.78205      0.00000     -5.39782         0.005787      0.001318      0.001203
     -6.53346     -3.55902    -12.08626        -0.001543     -0.000065      0.002602
     -1.17187     -3.55902     -2.22216         0.005260     -0.000291      0.004379
 -----------------------------------------------------------------------------------
    total drift:                                0.000051     -0.000337     -0.000062
```

## Frequencies at the wave vectors that the supercell holds, in THz

Further known sources of error: the phonons' missing dipole–dipole term.
